# A search for the first reaction for F1-1: Na3Hg2HN6O19

Its self-consistent runs, the preliminary ones and those for corrections included. Energies and band edges depend on the cutoff and k-points, and different programs and functionals share no zero
| Program | Functional | Cutoff (eV) | Cell | Å³/atom | k-points | Energy (eV) | Pressure (GPa) | Largest force (eV/Å) |
| --- | --- | --- | --- | --- | --- | --- | --- | --- |
| VASP | r2scan+rvv10 (spin) | 500 | Hg8N16O48 | 12.807 | 5 | −836.30479 |  | 0.3047 |
| VASP | r2scan+rvv10 | 600 | Hg8N16O48 | 12.171 | 3 | −836.84717 | −0.007 | 0.0285 |
| VASP | r2scan+rvv10 | 600 | Hg8N16O48 | 12.171 | 12 | −836.84722 | −0.130 | 0.0300 |
| VASP | r2scan+rvv10 (spin) | 500 | Na2N2O6 | 12.126 | 10 | −69.59140 |  | 0.1791 |
| VASP | r2scan+rvv10 | 600 | Na2N2O6 | 11.753 | 5 | −69.64188 | 0.066 | 0.0076 |
| VASP | r2scan+rvv10 | 600 | Na2N2O6 | 11.753 | 28 | −69.64215 | −0.051 | 0.0074 |
| VASP | r2scan+rvv10 (spin) | 500 | Hg4H4N4O16 | 12.460 | 8 | −351.86076 |  | 0.2317 |
| VASP | r2scan+rvv10 | 600 | Hg4H4N4O16 | 11.598 | 6 | −352.13452 | 0.015 | 0.0344 |
| VASP | r2scan+rvv10 | 600 | Hg4H4N4O16 | 11.598 | 26 | −352.13470 | −0.122 | 0.0335 |
| VASP | r2scan+rvv10 (spin) | 500 | Al4O6 | 8.514 | 13 | −95.09788 |  | 0.0294 |
| VASP | r2scan+rvv10 | 600 | Al4O6 | 8.441 | 10 | −95.10422 | 0.030 | 0.0027 |
| VASP | r2scan+rvv10 | 600 | Al4O6 | 8.441 | 32 | −95.10554 | 0.064 | 0.0028 |
| VASP | r2scan+rvv10 (spin) | 500 | Mg1O1 | 9.263 | 16 | −15.89598 |  | 0.0000 |
| VASP | r2scan+rvv10 | 600 | Mg1O1 | 9.173 | 16 | −15.89379 | 0.041 | 0.0000 |
| VASP | r2scan+rvv10 | 600 | Mg1O1 | 9.173 | 47 | −15.89402 | 0.042 | 0.0000 |
| VASP | r2scan+rvv10 (spin) | 500 | Mg2Al4O8 | 9.405 | 8 | −127.36440 |  | 0.0184 |
| VASP | r2scan+rvv10 | 600 | Mg2Al4O8 | 9.365 | 4 | −127.35161 | 0.021 | 0.0004 |
| VASP | r2scan+rvv10 | 600 | Mg2Al4O8 | 9.365 | 16 | −127.35387 | 0.009 | 0.0000 |
| VASP | r2scan+rvv10 (spin) | 500 | Mg8Al16O32 | 9.413 | 4 | −509.05460 |  | 0.1420 |
| VASP | r2scan+rvv10 | 600 | Mg8Al16O32 | 9.357 | 4 | −509.03813 | −0.002 | 0.0118 |
| VASP | r2scan+rvv10 | 600 | Mg8Al16O32 | 9.357 | 8 | −509.03782 | 0.003 | 0.0120 |
| VASP | r2scan+rvv10 (spin) | 500 | Mg6Al12O24 | 9.410 | 7 | −381.70230 |  | 0.1475 |
| VASP | r2scan+rvv10 | 600 | Mg6Al12O24 | 9.354 | 3 | −381.68564 | 0.015 | 0.0093 |
| VASP | r2scan+rvv10 | 600 | Mg6Al12O24 | 9.354 | 13 | −381.68934 | 0.026 | 0.0089 |
| VASP | r2scan+rvv10 (spin) | 500 | Hg4O4 | 16.745 | 16 | −221.33204 |  | 0.0650 |
| VASP | r2scan+rvv10 | 600 | Hg4O4 | 16.084 | 10 | −221.40338 | 0.040 | 0.0021 |
| VASP | r2scan+rvv10 | 600 | Hg4O4 | 16.084 | 36 | −221.39152 | 0.082 | 0.0040 |
| VASP | r2scan+rvv10 (spin) | 500 | Al4H4O8 | 7.366 | 18 | −127.34378 |  | 0.1773 |
| VASP | r2scan+rvv10 | 600 | Al4H4O8 | 7.278 | 12 | −127.36646 | 0.028 | 0.0210 |
| VASP | r2scan+rvv10 | 600 | Al4H4O8 | 7.278 | 42 | −127.36752 | 0.033 | 0.0212 |
| VASP | r2scan+rvv10 (spin) | 500 | Mg4N8O24 | 11.978 | 4 | −261.89603 |  | 0.1982 |
| VASP | r2scan+rvv10 | 600 | Mg4N8O24 | 11.649 | 4 | −262.06947 | −0.000 | 0.0032 |
| VASP | r2scan+rvv10 | 600 | Mg4N8O24 | 11.649 | 8 | −262.06891 | −0.165 | 0.0032 |
